# Band alignment by G₀W₀ for S1: CsRbAgBrF2

Its self-consistent runs, the preliminary ones and those for corrections included. Energies and band edges depend on the cutoff and k-points, and different programs and functionals share no zero. A gap that is reported also takes in k-points off these meshes
| Program | Functional | Cutoff (eV) | Cell | Å³/atom | k-points | Energy (eV) | Band edges on its mesh (eV) | Pressure (GPa) | Largest force (eV/Å) |
| --- | --- | --- | --- | --- | --- | --- | --- | --- | --- |
| Our DFT code | r2scan+rvv10 | 500 | Cs2Rb2Ag2Br2F4 | 24.912 | 12 | −41958.39214 | 4.8571 7.7937 | −0.101 | 0.0288 |
| Our DFT code | r2scan+rvv10 | 500 | Cs2Rb2Ag2Br2F4 | 24.912 | 32 | −41958.39235 | 4.8570 7.7937 | −0.101 | 0.0290 |
| Our DFT code | r2scan+rvv10 | 500 | Cs2Rb2Ag2Br2F4 | 24.912 | 12 | −41958.39214 | 4.8571 7.7937 |  |  |
| Our DFT code | r2scan+rvv10 | 500 | Br2Ag2Cs2F4Rb2 | 61.339 | 6 | −41957.53184 | −1.5026 1.6443 | −0.129 | 0.0011 |
| Our DFT code | r2scan+rvv10 | 500 | Br2Ag2Cs2F4Rb2 | 61.339 | 9 | −41957.53622 | −1.5043 1.6431 | −0.132 | 0.0061 |
| Our DFT code | r2scan+rvv10 | 500 | Cs2Rb2Ag2Br2F4 | 24.912 | 18 | −41958.39166 | 4.8573 7.7938 | −0.100 | 0.0275 |
| Our DFT code | r2scan+rvv10 | 500 | Ag4F8Br4Rb4Cs4 | 60.031 | 6 | −83914.72013 | −0.9016 1.9865 | −0.027 | 0.0120 |
| Our DFT code | r2scan+rvv10 | 500 | Ag4F8Br4Rb4Cs4 | 60.031 | 6 | −83914.72658 | −0.9031 1.9858 | −0.029 | 0.0121 |
| Our DFT code | r2scan+rvv10 | 500 | Cs2Rb2Ag2Br2F4 | 24.912 | 18 | −41958.39164 | 4.8573 7.7938 | −0.100 | 0.0275 |
| Our DFT code | r2scan+rvv10 | 500 | Br4Ag4Cs4F8Rb4 | 43.125 | 6 | −83915.91097 | 0.3977 3.2719 | −0.113 | 0.0392 |
| Our DFT code | r2scan+rvv10 | 500 | Br4Ag4Cs4F8Rb4 | 43.125 | 9 | −83915.91841 | 0.3974 3.2709 | −0.117 | 0.0390 |
| Our DFT code | r2scan+rvv10 | 500 | Cs2Rb2Ag2Br2F4 | 24.912 | 12 | −41958.39161 | 4.8573 7.7938 | −0.100 | 0.0276 |
| VASP | r2scan+rvv10 | 600 | Cs2Rb2Ag2Br2F4 | 24.912 | 12 | −184.02088 |  | −0.006 | 0.0309 |

Further known sources of error: the limited number of empty bands.
